# Powder patterns and thermal motion: TiMn2Se4O2, polymorph S26

DFT here is VASP in r²SCAN+rVV10.

The nominal charges in TiMn2Se4O2 are Ti +4, Mn +4, Se -2 and O -2.

Conventional cell of polymorph S26 at 300 K, from DFT's static cell and the learned potential's expansion by zero-point and thermal motion together
| Space group | a (Å) | b | c | α (°) | β | γ |
| --- | --- | --- | --- | --- | --- | --- |
| P2_1/m | 7.435 | 3.736 | 12.681 | 90.0 | 101.9 | 90.0 |

Its highest X-ray peaks from 2θ = 3.1° to 70°, simulated for a wavelength of 1.5406 Å and lines 0.12° wide, each given by the reflection that adds the most at its top, and how far the learned potential's own cell would shift that
| h k l | d (Å) | 2θ (°) | Peak's height (highest = 100) | Shift in 2θ (°) |
| --- | --- | --- | --- | --- |
| 0 0 1 | 12.409 | 7.12 | 39 | 0.03 |
| 1 0 3 | 3.315 | 26.87 | 44 | 0.02 |
| 0 0 4 | 3.102 | 28.75 | 53 | 0.14 |
| 2 1 −1 | 2.630 | 34.06 | 66 | −0.05 |
| 2 1 −2 | 2.541 | 35.30 | 100 | −0.03 |
| 2 1 2 | 2.286 | 39.39 | 36 | −0.04 |

Mean square displacements in S26 at 300 K, in the learned potential (Å²)
| O | Ti | Mn | Se |
| --- | --- | --- | --- |
| 0.0148 | 0.0078 | 0.0174 | 0.0113 |

Limits and warnings
Texture, absorption, anomalous scattering and diffuse scattering are left out.
The neutron pattern is the nuclei's alone, with no magnetic lines.
In S26 67% of the rms force at 600 K isn't harmonic, so its values at that temperature and above are rough.
For Mn in S26 59% of the rms force isn't harmonic at 300 K, so that element's motion is rough from there.
No separate long-range electric term is added to the phonons, so the splitting of longitudinal from transverse optical modes is missing at Γ and rough near it.
Fluorescence from Mn would raise the background at this wavelength (copper Kα₁).
